# The study of a defect in HSE06 for F1-1: Ti2Sn3S7O28

Its self-consistent runs, the preliminary ones and those for corrections included. Energies and band edges depend on the cutoff and k-points, and different programs and functionals share no zero. A gap that is reported also takes in k-points off these meshes
| Program | Functional | Cutoff (eV) | Cell | Å³/atom | k-points | Energy (eV) | Band edges on its mesh (eV) | Pressure (GPa) | Largest force (eV/Å) |
| --- | --- | --- | --- | --- | --- | --- | --- | --- | --- |
| Our DFT code | r2scan+rvv10 | 500 | Ti2Sn3S7O28 | 13.728 | 11 | −45360.82166 | 3.9540 6.2115 | 0.313 | 0.1921 |
| Our DFT code | r2scan+rvv10 | 500 | Ti2Sn3S7O28 | 13.740 | 11 | −45360.82669 | 3.9528 6.1994 | 0.001 | 0.0029 |
| Our DFT code | r2scan+rvv10 | 500 | Ti2Sn3S7O28 | 13.740 | 43 | −45360.82679 | 3.9547 6.1995 | 0.001 | 0.0030 |
| Our DFT code | r2scan (the frozen core as stored) | 500 | Ti2Sn3S7O28 | 13.740 | 11 | −45380.05108 | 3.9604 6.2013 | 0.780 | 0.0912 |
| Our DFT code | r2scan (the frozen core as stored) | 500 | Ti2Sn3S7O28 | 13.740 | 43 | −45380.05118 | 3.9623 6.2014 | 0.780 | 0.0911 |
| Our DFT code | r2scan (the frozen core as stored) | 500 | Ti2Sn3S7O28 | 13.740 | 43 | −45380.05118 | 3.9623 6.2014 |  |  |
| Our DFT code | hse06 (the frozen core as stored) | 500 | Ti2Sn3S7O28 | 13.740 | 8 | −45275.92105 | 3.5382 6.7426 |  |  |
| Our DFT code | r2scan (the frozen core as stored) | 500 | Ti2Sn3S7O28 | 13.740 | 26 | −45380.05110 | 3.9548 6.2019 | 0.780 | 0.0912 |
| VASP | r2scan | 420 | Ti2Sn3S7O28 | 13.740 | 26 | −391.34768 |  | −2.500 | 0.5232 |
| VASP | r2scan+rvv10 | 420 | Ti2Sn3S7O28 | 13.740 | 26 | −383.19820 |  | −3.305 | 0.5698 |
| Our DFT code | r2scan | 500 | Ti2Sn3S7O28 | 13.740 | 11 | −45380.13542 | 3.9643 6.2049 | 0.843 | 0.0723 |
| Our DFT code | r2scan | 500 | Ti2Sn3S7O28 | 13.740 | 43 | −45380.13552 | 3.9661 6.2049 | 0.843 | 0.0723 |
| Our DFT code | r2scan | 500 | Ti2Sn3S7O28 | 13.740 | 11 | −45380.13542 | 3.9643 6.2049 |  |  |
| Our DFT code | r2scan | 500 | Ti2Sn3S7O28 | 13.740 | 16 | −45380.13549 | 3.9585 6.2056 |  |  |

Its other runs
| Program | Run | Functional | Cutoff or basis | Atoms | k-mesh | Charge | Energy (eV) | Levels round the gap (eV) |
| --- | --- | --- | --- | --- | --- | --- | --- | --- |
| VASP | supercell | pbesol | 420 eV | 80 | one point |  | −542.30129 | 1.262 1.400 3.428 3.548 |
| VASP | supercell | pbesol | 420 eV | 80 | one point | +1 | −541.54169 | 1.332 1.484 3.481 3.599 |
| VASP | supercell | pbesol | 420 eV | 80 | one point | +1 | −541.17560 | 1.336 1.475 3.373 3.505 |
| VASP | supercell | pbesol | 420 eV | 80 | one point | +1 | −541.04591 | 1.234 1.395 3.212 3.334 |
| VASP | supercell | pbesol | 420 eV | 80 | one point | -1 | −535.54994 | 1.368 3.298 3.366 3.502 |
| VASP | supercell | pbesol | 420 eV | 80 | one point | -1 | −535.53734 | 1.368 3.322 3.381 3.515 |
| VASP | supercell | pbesol | 420 eV | 80 | one point | -1 | −535.42570 | 1.382 3.451 3.509 3.628 |
| VASP | supercell | pbesol | 420 eV | 80 | one point | -1 | −535.54396 | 1.362 3.339 3.400 3.535 |
| VASP | supercell | pbesol | 420 eV | 80 | one point |  | −537.83266 | 1.468 3.878 3.910 3.968; 1.323 1.471 4.037 4.056 |
| VASP | supercell | pbesol | 420 eV | 80 | one point |  | −538.97733 | 1.411 2.225 3.423 3.556; 1.285 1.412 3.394 3.430 |
| VASP | supercell | pbesol | 420 eV | 80 | one point |  | −538.93619 | 1.415 2.293 3.440 3.569; 1.282 1.417 3.436 3.484 |
| VASP | supercell | r2scan+rvv10 | 420 eV | 80 | one point |  | −766.45031 | 1.438 1.569 3.796 3.931 |
| VASP | supercell | r2scan+rvv10 | 420 eV | 80 | one point | +1 | −766.14021 | 1.515 1.654 3.842 3.974 |
| VASP | supercell | r2scan+rvv10 | 420 eV | 80 | one point | -1 | −759.62583 | 1.539 3.619 3.690 3.838 |
| VASP | supercell | r2scan+rvv10 | 420 eV | 80 | one point |  | −763.57460 | 1.586 2.184 3.800 3.947; 1.469 1.588 3.800 3.945 |
| VASP | supercell | pbesol | 420 eV | 80 | one point |  | −542.29844 | 1.269 1.402 3.419 3.546 |
| VASP | supercell | hse06 | 420 eV | 80 | one point | +1 | −663.12781 | 1.095 1.231 4.309 4.431 |
| VASP | supercell | hse06 | 420 eV | 80 | one point |  | −664.20768 | 1.011 1.139 4.265 4.391 |
| VASP | supercell | hse06 | 420 eV | 80 | one point |  | −660.47518 | 1.159 1.493 4.263 4.401; 1.043 1.160 4.263 4.398 |
| VASP | supercell | hse06 | 420 eV | 80 | one point | -1 | −656.35491 | 1.155 3.426 4.017 4.169 |
